# The study of a defect for S1: Er3Al4O4F13

Its self-consistent runs, the preliminary ones and those for corrections included. Energies and band edges depend on the cutoff and k-points, and different programs and functionals share no zero. A gap that is reported also takes in k-points off these meshes
| Program | Functional | Cutoff (eV) | Cell | Å³/atom | k-points | Energy (eV) | Band edges on its mesh (eV) | Pressure (GPa) | Largest force (eV/Å) |
| --- | --- | --- | --- | --- | --- | --- | --- | --- | --- |
| VASP | r2scan (4f in the core) | 600 | Er3Al4O4F13 | 11.108 | 23 | −287.84590 |  | 1.247 | 0.0318 |
| VASP | r2scan (4f in the core) | 600 | Er3Al4O4F13 | 11.108 | 85 | −287.84581 |  | 1.245 | 0.0321 |
| VASP | r2scan (4f in the core) | 600 | Er3Al4O4F13 | 11.108 | 85 | −287.84581 |  | 1.256 | 0.0322 |
| Our DFT code | hse06 (4f in the core) | 500 | Er3Al4O4F13 | 11.108 | 14 | −33718.99167 | 4.8452 12.6188 |  |  |
| VASP | r2scan (4f in the core) | 600 | Er3Al4O4F13 | 11.108 | 38 | −287.84579 |  | 1.247 | 0.0317 |
| VASP | r2scan (4f in the core) | 420 | Er3Al4O4F13 | 11.108 | 38 | −287.98144 |  | −4.476 | 0.0492 |
| VASP | r2scan+rvv10 (4f in the core) | 420 | Er3Al4O4F13 | 11.108 | 38 | −283.13709 |  | −5.669 | 0.0675 |
| VASP | hse06 (4f in the core) | 420 | Er3Al4O4F13 | 11.108 | 7 | −192.91026 |  |  |  |
| Our DFT code | hse06 (4f in the core) | 500 | Er3Al4O4F13 | 11.108 | 7 | −33718.99126 | 4.8576 12.6190 |  |  |
| Our DFT code | pbesol (4f in the core) | 500 | Er3Al4O4F13 | 11.108 | 23 | −39698.10802 | 5.9011 11.4396 | 1.440 | 0.2088 |
| Our DFT code | pbesol (4f in the core) | 500 | Er3Al4O4F13 | 11.108 | 85 | −39698.10800 | 5.9011 11.4396 | 1.440 | 0.2088 |
| Our DFT code | pbesol (4f in the core) | 500 | Er3Al4O4F13 | 11.108 | 85 | −39698.10800 | 5.9011 11.4396 |  |  |
| Our DFT code | pbesol (4f in the core) | 500 | Er3Al4O4F13 | 11.108 | 23 | −39698.10802 | 5.9010 11.4397 |  |  |
| VASP | r2scan+rvv10 | 420 | Al1 | 15.904 | 120 | −6.67245 |  | −0.493 | 0.0000 |
| VASP | r2scan+rvv10 (4f in the core) | 420 | Er2 | 30.907 | 95 | −67.32261 |  | −0.669 | 0.0000 |
| VASP | r2scan+rvv10 (spin) | 420 | O2 | 764.940 | 1 | −11.34130 |  | −0.025 | 1.5171 |
| VASP | r2scan+rvv10 (spin) | 500 | Al2F6 | 10.828 | 13 | −61.48663 |  |  | 0.0070 |
| VASP | r2scan+rvv10 | 600 | Al2F6 | 10.349 | 10 | −61.48807 |  | 0.080 | 0.0012 |
| VASP | r2scan+rvv10 | 600 | Al2F6 | 10.349 | 40 | −61.48835 |  | 0.126 | 0.0000 |
| VASP | r2scan+rvv10 (spin) | 500 | Al4O6 | 8.514 | 13 | −95.09788 |  |  | 0.0292 |
| VASP | r2scan+rvv10 | 600 | Al4O6 | 8.441 | 10 | −95.10422 |  | 0.030 | 0.0027 |
| VASP | r2scan+rvv10 | 600 | Al4O6 | 8.441 | 32 | −95.10554 |  | 0.064 | 0.0028 |

Its other runs
| Program | Run | Functional | Cutoff or basis | Atoms | k-mesh | Charge | Energy (eV) | Levels round the gap (eV) |
| --- | --- | --- | --- | --- | --- | --- | --- | --- |
| VASP | supercell | pbesol | 420 eV | 96 | one point |  | −660.56913 | 1.726 1.771 7.739 8.035 |
| VASP | supercell | pbesol | 420 eV | 96 | one point | -1 | −657.72073 | 1.782 2.104 7.703 7.968 |
| VASP | supercell | pbesol | 420 eV | 96 | one point | -1 | −657.93291 | 1.820 2.364 7.728 7.963 |
| VASP | supercell | pbesol | 420 eV | 96 | one point | -1 | −658.17077 | 1.866 2.523 7.746 7.987 |
| VASP | supercell | pbesol | 420 eV | 96 | one point | +1 | −662.63962 | 1.691 1.893 4.862 7.742 |
| VASP | supercell | pbesol | 420 eV | 96 | one point | +1 | −662.04455 | 1.536 1.630 1.682 7.786 |
| VASP | supercell | pbesol | 420 eV | 96 | one point | +1 | −661.12295 | 1.708 1.960 3.560 7.706 |
| VASP | supercell | pbesol | 420 eV | 96 | one point | -1 | −658.16765 | 1.860 2.501 7.743 7.967 |
| VASP | supercell | pbesol | 420 eV | 96 | one point |  | −660.55619 | 1.675 1.751 7.765 7.999; 1.681 1.755 2.414 7.772 |
| VASP | supercell | pbesol | 420 eV | 96 | one point |  | −660.55489 | 1.663 1.759 7.765 8.004; 1.670 1.764 2.366 7.772 |
| VASP | supercell | pbesol | 420 eV | 96 | one point |  | −660.55723 | 1.670 1.753 7.767 8.007; 1.676 1.757 2.381 7.774 |
| VASP | supercell | r2scan+rvv10 | 420 eV | 96 | one point |  | −1132.60480 | 1.381 1.429 8.097 8.243 |
| VASP | supercell | r2scan+rvv10 | 420 eV | 96 | one point | -1 | −1129.80417 | 1.574 2.226 8.089 8.195 |
| VASP | supercell | r2scan+rvv10 | 420 eV | 96 | one point | +1 | −1133.78707 | 1.353 1.557 5.127 8.089 |
| VASP | supercell | r2scan+rvv10 | 420 eV | 96 | one point |  | −1132.11167 | 1.335 1.410 8.113 8.225; 1.350 1.415 2.774 8.117 |
| VASP | supercell | pbesol | 420 eV | 96 | one point |  | −660.56243 | 1.725 1.775 7.739 8.026 |
| VASP | supercell | r2scan+rvv10 | 420 eV | 96 | one point | -1 | −1128.51076 | 3.257 4.583 7.950 8.017 |

Further known sources of error: the PAW files or their frozen cores.
